# Tests for magnetic moments: Rb3Cu2SeBr3

The nominal charges in Rb3Cu2SeBr3 are Rb +1, Cu +1, Se -2 and Br -1.

Our DFT code, spin-polarised r²SCAN, polymorph S22, seeded moments: parallel (some lines and columns)
Crystal: 36 atoms, lattice volume = 1188.811 Å³
Starting moments: Σ|m| = 36 μB on 36 of 36 sites
SCF iter   1: F=-147854.207700 eV  dr2=1.75e1  M=0.044 μB ∫|m|=3.491 μB
SCF iter   2: F=-147857.911534 eV  dr2=8.24e0  M=0.000 μB ∫|m|=2.572 μB
SCF iter  11: F=-147860.893107 eV  dr2=4.97e-5  M=0.000 μB ∫|m|=0.032 μB
SCF iter  20: F=-147860.893184 eV  dr2=8.26e-10  M=0.000 μB ∫|m|=0.000 μB
SCF converged after 20 iterations
Magnetization: 0.0000 μB (204.0000 up, 204.0000 down)
Absolute magnetization: 0.0000 μB (∫|ρ↑−ρ↓|, with the PAW one-centre terms)
E sigma→0 (E₀):  -147860.893184 eV

Our DFT code, spin-polarised r²SCAN, polymorph S22, seeded moments: opposed 1 (some lines and columns)
Crystal: 36 atoms, lattice volume = 1188.811 Å³
Starting moments: Σ|m| = 36 μB on 36 of 36 sites
SCF iter   1: F=-147853.754517 eV  dr2=1.77e1  M=0.000 μB ∫|m|=3.716 μB
SCF iter   2: F=-147857.784739 eV  dr2=8.17e0  M=0.000 μB ∫|m|=2.831 μB
SCF iter  11: F=-147860.893130 eV  dr2=5.64e-5  M=0.000 μB ∫|m|=0.023 μB
SCF iter  20: F=-147860.893184 eV  dr2=1.08e-9  M=0.000 μB ∫|m|=0.000 μB
SCF converged after 20 iterations
Magnetization: 0.0000 μB (204.0000 up, 204.0000 down)
Absolute magnetization: 0.0001 μB (∫|ρ↑−ρ↓|, with the PAW one-centre terms)
E sigma→0 (E₀):  -147860.893184 eV

Our DFT code, spin-polarised r²SCAN, polymorph S22, seeded moments: opposed 2 (some lines and columns)
Crystal: 36 atoms, lattice volume = 1188.811 Å³
Starting moments: Σ|m| = 36 μB on 36 of 36 sites
SCF iter   1: F=-147853.804194 eV  dr2=1.77e1  M=0.000 μB ∫|m|=3.641 μB
SCF iter   2: F=-147857.810962 eV  dr2=8.17e0  M=0.000 μB ∫|m|=2.753 μB
SCF iter  11: F=-147860.893122 eV  dr2=5.97e-5  M=0.000 μB ∫|m|=0.026 μB
SCF iter  20: F=-147860.893184 eV  dr2=1.08e-9  M=0.000 μB ∫|m|=0.000 μB
SCF converged after 20 iterations
Magnetization: 0.0000 μB (204.0000 up, 204.0000 down)
Absolute magnetization: 0.0001 μB (∫|ρ↑−ρ↓|, with the PAW one-centre terms)
E sigma→0 (E₀):  -147860.893184 eV

Our DFT code, spin-polarised r²SCAN, polymorph S127, seeded moments: parallel (some lines and columns)
Crystal: 36 atoms, lattice volume = 1026.353 Å³
Starting moments: Σ|m| = 36 μB on 36 of 36 sites
SCF iter   1: F=-147851.066802 eV  dr2=1.92e1  M=0.000 μB ∫|m|=3.373 μB
SCF iter   2: F=-147856.070778 eV  dr2=8.76e0  M=0.000 μB ∫|m|=2.457 μB
SCF iter  11: F=-147859.782069 eV  dr2=2.35e-5  M=0.000 μB ∫|m|=0.030 μB
SCF iter  20: F=-147859.782134 eV  dr2=1.06e-10  M=0.000 μB ∫|m|=0.000 μB
SCF converged after 20 iterations
Magnetization: 0.0000 μB (204.0000 up, 204.0000 down)
Absolute magnetization: 0.0000 μB (∫|ρ↑−ρ↓|, with the PAW one-centre terms)
E sigma→0 (E₀):  -147859.782134 eV

Our DFT code, spin-polarised r²SCAN, polymorph S127, seeded moments: opposed 1 (some lines and columns)
Crystal: 36 atoms, lattice volume = 1026.353 Å³
Starting moments: Σ|m| = 36 μB on 36 of 36 sites
SCF iter   1: F=-147850.605163 eV  dr2=1.95e1  M=0.000 μB ∫|m|=3.590 μB
SCF iter   2: F=-147855.974835 eV  dr2=8.67e0  M=0.000 μB ∫|m|=2.701 μB
SCF iter  11: F=-147859.782106 eV  dr2=1.59e-5  M=0.000 μB ∫|m|=0.020 μB
SCF iter  20: F=-147859.782134 eV  dr2=1.74e-10  M=0.000 μB ∫|m|=0.000 μB
SCF converged after 20 iterations
Magnetization: 0.0000 μB (204.0000 up, 204.0000 down)
Absolute magnetization: 0.0001 μB (∫|ρ↑−ρ↓|, with the PAW one-centre terms)
E sigma→0 (E₀):  -147859.782134 eV

Our DFT code, spin-polarised r²SCAN, polymorph S127, seeded moments: opposed 2 (some lines and columns)
Crystal: 36 atoms, lattice volume = 1026.353 Å³
Starting moments: Σ|m| = 36 μB on 36 of 36 sites
SCF iter   1: F=-147850.611288 eV  dr2=1.95e1  M=0.000 μB ∫|m|=3.567 μB
SCF iter   2: F=-147855.978605 eV  dr2=8.67e0  M=0.000 μB ∫|m|=2.676 μB
SCF iter  11: F=-147859.782103 eV  dr2=1.64e-5  M=0.000 μB ∫|m|=0.021 μB
SCF iter  20: F=-147859.782134 eV  dr2=1.10e-10  M=0.000 μB ∫|m|=0.000 μB
SCF converged after 20 iterations
Magnetization: 0.0000 μB (204.0000 up, 204.0000 down)
Absolute magnetization: 0.0000 μB (∫|ρ↑−ρ↓|, with the PAW one-centre terms)
E sigma→0 (E₀):  -147859.782134 eV

Our DFT code, spin-polarised r²SCAN, polymorph S15, seeded moments: parallel (some lines and columns)
Crystal: 36 atoms, lattice volume = 1180.689 Å³
Starting moments: Σ|m| = 36 μB on 36 of 36 sites
SCF iter   1: F=-147853.207400 eV  dr2=1.91e1  M=0.334 μB ∫|m|=3.468 μB
SCF iter   2: F=-147857.714403 eV  dr2=8.60e0  M=0.330 μB ∫|m|=2.549 μB
SCF iter  11: F=-147860.983294 eV  dr2=1.38e-4  M=0.000 μB ∫|m|=0.051 μB
SCF iter  20: F=-147860.983499 eV  dr2=1.41e-9  M=0.000 μB ∫|m|=0.000 μB
SCF converged after 20 iterations
Magnetization: 0.0000 μB (204.0000 up, 204.0000 down)
Absolute magnetization: 0.0001 μB (∫|ρ↑−ρ↓|, with the PAW one-centre terms)
E sigma→0 (E₀):  -147860.983499 eV

Our DFT code, spin-polarised r²SCAN, polymorph S15, seeded moments: opposed 1 (some lines and columns)
Crystal: 36 atoms, lattice volume = 1180.689 Å³
Starting moments: Σ|m| = 36 μB on 36 of 36 sites
SCF iter   1: F=-147852.782015 eV  dr2=1.93e1  M=-0.000 μB ∫|m|=3.751 μB
SCF iter   2: F=-147857.707892 eV  dr2=8.45e0  M=-0.000 μB ∫|m|=2.841 μB
SCF iter  11: F=-147860.983276 eV  dr2=1.54e-4  M=0.000 μB ∫|m|=0.049 μB
SCF iter  20: F=-147860.983499 eV  dr2=1.63e-9  M=0.000 μB ∫|m|=0.000 μB
SCF converged after 20 iterations
Magnetization: 0.0000 μB (204.0000 up, 204.0000 down)
Absolute magnetization: 0.0001 μB (∫|ρ↑−ρ↓|, with the PAW one-centre terms)
E sigma→0 (E₀):  -147860.983499 eV

Our DFT code, spin-polarised r²SCAN, polymorph S15, seeded moments: opposed 2 (some lines and columns)
Crystal: 36 atoms, lattice volume = 1180.689 Å³
Starting moments: Σ|m| = 36 μB on 36 of 36 sites
SCF iter   1: F=-147852.812004 eV  dr2=1.93e1  M=0.000 μB ∫|m|=3.742 μB
SCF iter   2: F=-147857.726918 eV  dr2=8.45e0  M=0.000 μB ∫|m|=2.820 μB
SCF iter  11: F=-147860.983258 eV  dr2=1.50e-4  M=0.000 μB ∫|m|=0.053 μB
SCF iter  20: F=-147860.983499 eV  dr2=1.59e-9  M=0.000 μB ∫|m|=0.000 μB
SCF converged after 20 iterations
Magnetization: 0.0000 μB (204.0000 up, 204.0000 down)
Absolute magnetization: 0.0001 μB (∫|ρ↑−ρ↓|, with the PAW one-centre terms)
E sigma→0 (E₀):  -147860.983499 eV

Our DFT code, spin-polarised r²SCAN, polymorph S19, seeded moments: parallel (some lines and columns)
Crystal: 36 atoms, lattice volume = 1197.548 Å³
Starting moments: Σ|m| = 36 μB on 36 of 36 sites
SCF iter   1: F=-147853.306179 eV  dr2=1.89e1  M=0.302 μB ∫|m|=3.454 μB
SCF iter   2: F=-147857.901455 eV  dr2=8.46e0  M=0.000 μB ∫|m|=2.562 μB
SCF iter  11: F=-147861.040161 eV  dr2=1.06e-4  M=0.000 μB ∫|m|=0.036 μB
SCF iter  20: F=-147861.040285 eV  dr2=1.22e-9  M=0.000 μB ∫|m|=0.000 μB
SCF converged after 20 iterations
Magnetization: 0.0000 μB (204.0000 up, 204.0000 down)
Absolute magnetization: 0.0001 μB (∫|ρ↑−ρ↓|, with the PAW one-centre terms)
E sigma→0 (E₀):  -147861.040285 eV

Our DFT code, spin-polarised r²SCAN, polymorph S19, seeded moments: opposed 1 (some lines and columns)
Crystal: 36 atoms, lattice volume = 1197.548 Å³
Starting moments: Σ|m| = 36 μB on 36 of 36 sites
SCF iter   1: F=-147852.991844 eV  dr2=1.91e1  M=0.000 μB ∫|m|=3.708 μB
SCF iter   2: F=-147857.808487 eV  dr2=8.39e0  M=0.000 μB ∫|m|=2.812 μB
SCF iter  11: F=-147861.040173 eV  dr2=1.10e-4  M=0.000 μB ∫|m|=0.029 μB
SCF iter  20: F=-147861.040285 eV  dr2=1.33e-9  M=0.000 μB ∫|m|=0.000 μB
SCF converged after 20 iterations
Magnetization: 0.0000 μB (204.0000 up, 204.0000 down)
Absolute magnetization: 0.0001 μB (∫|ρ↑−ρ↓|, with the PAW one-centre terms)
E sigma→0 (E₀):  -147861.040285 eV

Our DFT code, spin-polarised r²SCAN, polymorph S19, seeded moments: opposed 2 (some lines and columns)
Crystal: 36 atoms, lattice volume = 1197.548 Å³
Starting moments: Σ|m| = 36 μB on 36 of 36 sites
SCF iter   1: F=-147853.013297 eV  dr2=1.91e1  M=0.000 μB ∫|m|=3.640 μB
SCF iter   2: F=-147857.819272 eV  dr2=8.39e0  M=0.000 μB ∫|m|=2.755 μB
SCF iter  11: F=-147861.040170 eV  dr2=1.07e-4  M=0.000 μB ∫|m|=0.031 μB
SCF iter  20: F=-147861.040285 eV  dr2=1.39e-9  M=0.000 μB ∫|m|=0.000 μB
SCF converged after 20 iterations
Magnetization: 0.0000 μB (204.0000 up, 204.0000 down)
Absolute magnetization: 0.0001 μB (∫|ρ↑−ρ↓|, with the PAW one-centre terms)
E sigma→0 (E₀):  -147861.040285 eV

Our DFT code, spin-polarised r²SCAN, polymorph S3, seeded moments: parallel (some lines and columns)
Crystal: 36 atoms, lattice volume = 1180.636 Å³
Starting moments: Σ|m| = 36 μB on 36 of 36 sites
SCF iter   1: F=-147852.822922 eV  dr2=2.00e1  M=0.307 μB ∫|m|=3.448 μB
SCF iter   2: F=-147858.032395 eV  dr2=8.54e0  M=0.000 μB ∫|m|=2.526 μB
SCF iter  10: F=-147861.292006 eV  dr2=3.36e-4  M=0.000 μB ∫|m|=0.137 μB
SCF iter  19: F=-147861.293393 eV  dr2=2.33e-9  M=0.000 μB ∫|m|=0.000 μB
SCF converged after 19 iterations
Magnetization: 0.0000 μB (204.0000 up, 204.0000 down)
Absolute magnetization: 0.0001 μB (∫|ρ↑−ρ↓|, with the PAW one-centre terms)
E sigma→0 (E₀):  -147861.293393 eV

Our DFT code, spin-polarised r²SCAN, polymorph S3, seeded moments: opposed 1 (some lines and columns)
Crystal: 36 atoms, lattice volume = 1180.636 Å³
Starting moments: Σ|m| = 36 μB on 36 of 36 sites
SCF iter   1: F=-147852.405515 eV  dr2=2.02e1  M=0.000 μB ∫|m|=3.793 μB
SCF iter   2: F=-147857.916442 eV  dr2=8.48e0  M=0.000 μB ∫|m|=2.847 μB
SCF iter  11: F=-147861.293080 eV  dr2=1.39e-4  M=0.000 μB ∫|m|=0.080 μB
SCF iter  20: F=-147861.293393 eV  dr2=1.31e-9  M=0.000 μB ∫|m|=0.000 μB
SCF converged after 20 iterations
Magnetization: 0.0000 μB (204.0000 up, 204.0000 down)
Absolute magnetization: 0.0001 μB (∫|ρ↑−ρ↓|, with the PAW one-centre terms)
E sigma→0 (E₀):  -147861.293393 eV

Our DFT code, spin-polarised r²SCAN, polymorph S3, seeded moments: opposed 2 (some lines and columns)
Crystal: 36 atoms, lattice volume = 1180.636 Å³
Starting moments: Σ|m| = 36 μB on 36 of 36 sites
SCF iter   1: F=-147852.489571 eV  dr2=2.02e1  M=0.000 μB ∫|m|=3.724 μB
SCF iter   2: F=-147857.938821 eV  dr2=8.47e0  M=0.000 μB ∫|m|=2.794 μB
SCF iter  11: F=-147861.293067 eV  dr2=1.30e-4  M=0.000 μB ∫|m|=0.083 μB
SCF iter  21: F=-147861.293393 eV  dr2=5.03e-10  M=0.000 μB ∫|m|=0.000 μB
SCF converged after 21 iterations
Magnetization: 0.0000 μB (204.0000 up, 204.0000 down)
Absolute magnetization: 0.0000 μB (∫|ρ↑−ρ↓|, with the PAW one-centre terms)
E sigma→0 (E₀):  -147861.293393 eV

Our DFT code, spin-polarised r²SCAN, polymorph S4, seeded moments: parallel (some lines and columns)
Crystal: 36 atoms, lattice volume = 1167.831 Å³
Starting moments: Σ|m| = 36 μB on 36 of 36 sites
SCF iter   1: F=-147853.036543 eV  dr2=1.93e1  M=0.155 μB ∫|m|=3.417 μB
SCF iter   2: F=-147857.503121 eV  dr2=9.22e0  M=0.000 μB ∫|m|=2.518 μB
SCF iter  11: F=-147860.980002 eV  dr2=7.06e-5  M=0.000 μB ∫|m|=0.042 μB
SCF iter  20: F=-147860.980110 eV  dr2=8.24e-10  M=0.000 μB ∫|m|=0.000 μB
SCF converged after 20 iterations
Magnetization: 0.0000 μB (204.0000 up, 204.0000 down)
Absolute magnetization: 0.0000 μB (∫|ρ↑−ρ↓|, with the PAW one-centre terms)
E sigma→0 (E₀):  -147860.980110 eV

Our DFT code, spin-polarised r²SCAN, polymorph S4, seeded moments: opposed 1 (some lines and columns)
Crystal: 36 atoms, lattice volume = 1167.831 Å³
Starting moments: Σ|m| = 36 μB on 36 of 36 sites
SCF iter   1: F=-147852.587138 eV  dr2=1.96e1  M=0.000 μB ∫|m|=3.727 μB
SCF iter   2: F=-147857.651089 eV  dr2=8.54e0  M=0.000 μB ∫|m|=2.825 μB
SCF iter  11: F=-147860.979816 eV  dr2=8.11e-5  M=0.000 μB ∫|m|=0.079 μB
SCF iter  21: F=-147860.980110 eV  dr2=3.26e-10  M=0.000 μB ∫|m|=0.000 μB
SCF converged after 21 iterations
Magnetization: 0.0000 μB (204.0000 up, 204.0000 down)
Absolute magnetization: 0.0001 μB (∫|ρ↑−ρ↓|, with the PAW one-centre terms)
E sigma→0 (E₀):  -147860.980110 eV

Our DFT code, spin-polarised r²SCAN, polymorph S4, seeded moments: opposed 2 (some lines and columns)
Crystal: 36 atoms, lattice volume = 1167.831 Å³
Starting moments: Σ|m| = 36 μB on 36 of 36 sites
SCF iter   1: F=-147852.639229 eV  dr2=1.96e1  M=0.000 μB ∫|m|=3.689 μB
SCF iter   2: F=-147857.672197 eV  dr2=8.54e0  M=0.000 μB ∫|m|=2.772 μB
SCF iter  11: F=-147860.979794 eV  dr2=8.12e-5  M=0.000 μB ∫|m|=0.085 μB
SCF iter  21: F=-147860.980110 eV  dr2=3.31e-10  M=0.000 μB ∫|m|=0.000 μB
SCF converged after 21 iterations
Magnetization: 0.0000 μB (204.0000 up, 204.0000 down)
Absolute magnetization: 0.0001 μB (∫|ρ↑−ρ↓|, with the PAW one-centre terms)
E sigma→0 (E₀):  -147860.980110 eV

Our DFT code, spin-polarised r²SCAN, polymorph S5, seeded moments: parallel (some lines and columns)
Crystal: 36 atoms, lattice volume = 1187.195 Å³
Starting moments: Σ|m| = 36 μB on 36 of 36 sites
SCF iter   1: F=-147853.212873 eV  dr2=1.92e1  M=0.329 μB ∫|m|=3.427 μB
SCF iter   2: F=-147857.903256 eV  dr2=8.51e0  M=0.027 μB ∫|m|=2.539 μB
SCF iter  10: F=-147861.066436 eV  dr2=3.26e-4  M=0.000 μB ∫|m|=0.132 μB
SCF iter  19: F=-147861.067124 eV  dr2=1.63e-9  M=0.000 μB ∫|m|=0.000 μB
SCF converged after 19 iterations
Magnetization: 0.0000 μB (204.0000 up, 204.0000 down)
Absolute magnetization: 0.0001 μB (∫|ρ↑−ρ↓|, with the PAW one-centre terms)
E sigma→0 (E₀):  -147861.067124 eV

Our DFT code, spin-polarised r²SCAN, polymorph S5, seeded moments: opposed 1 (some lines and columns)
Crystal: 36 atoms, lattice volume = 1187.195 Å³
Starting moments: Σ|m| = 36 μB on 36 of 36 sites
SCF iter   1: F=-147852.840181 eV  dr2=1.94e1  M=-0.000 μB ∫|m|=3.711 μB
SCF iter   2: F=-147857.783292 eV  dr2=8.47e0  M=-0.000 μB ∫|m|=2.815 μB
SCF iter  11: F=-147861.067035 eV  dr2=9.13e-5  M=0.000 μB ∫|m|=0.027 μB
SCF iter  20: F=-147861.067124 eV  dr2=1.04e-9  M=0.000 μB ∫|m|=0.000 μB
SCF converged after 20 iterations
Magnetization: 0.0000 μB (204.0000 up, 204.0000 down)
Absolute magnetization: 0.0001 μB (∫|ρ↑−ρ↓|, with the PAW one-centre terms)
E sigma→0 (E₀):  -147861.067124 eV

Our DFT code, spin-polarised r²SCAN, polymorph S5, seeded moments: opposed 2 (some lines and columns)
Crystal: 36 atoms, lattice volume = 1187.195 Å³
Starting moments: Σ|m| = 36 μB on 36 of 36 sites
SCF iter   1: F=-147852.890739 eV  dr2=1.94e1  M=0.000 μB ∫|m|=3.677 μB
SCF iter   2: F=-147857.805133 eV  dr2=8.46e0  M=0.000 μB ∫|m|=2.756 μB
SCF iter  11: F=-147861.067032 eV  dr2=9.33e-5  M=0.000 μB ∫|m|=0.028 μB
SCF iter  20: F=-147861.067124 eV  dr2=1.07e-9  M=0.000 μB ∫|m|=0.000 μB
SCF converged after 20 iterations
Magnetization: 0.0000 μB (204.0000 up, 204.0000 down)
Absolute magnetization: 0.0000 μB (∫|ρ↑−ρ↓|, with the PAW one-centre terms)
E sigma→0 (E₀):  -147861.067124 eV

Our DFT code, spin-polarised r²SCAN, polymorph S6, seeded moments: parallel (some lines and columns)
Crystal: 36 atoms, lattice volume = 1144.154 Å³
Starting moments: Σ|m| = 36 μB on 36 of 36 sites
SCF iter   1: F=-147852.896699 eV  dr2=1.92e1  M=0.016 μB ∫|m|=3.399 μB
SCF iter   2: F=-147857.501956 eV  dr2=8.68e0  M=0.000 μB ∫|m|=2.490 μB
SCF iter  10: F=-147860.779587 eV  dr2=2.88e-4  M=0.000 μB ∫|m|=0.139 μB
SCF iter  19: F=-147860.779516 eV  dr2=1.12e-9  M=0.000 μB ∫|m|=0.000 μB
SCF converged after 19 iterations
Magnetization: 0.0000 μB (204.0000 up, 204.0000 down)
Absolute magnetization: 0.0001 μB (∫|ρ↑−ρ↓|, with the PAW one-centre terms)
E sigma→0 (E₀):  -147860.779516 eV

Our DFT code, spin-polarised r²SCAN, polymorph S6, seeded moments: opposed 1 (some lines and columns)
Crystal: 36 atoms, lattice volume = 1144.154 Å³
Starting moments: Σ|m| = 36 μB on 36 of 36 sites
SCF iter   1: F=-147852.378685 eV  dr2=1.96e1  M=0.000 μB ∫|m|=3.719 μB
SCF iter   2: F=-147857.417088 eV  dr2=8.55e0  M=0.000 μB ∫|m|=2.814 μB
SCF iter  12: F=-147860.779427 eV  dr2=6.05e-5  M=0.000 μB ∫|m|=0.027 μB
SCF iter  22: F=-147860.779516 eV  dr2=4.24e-11  M=0.000 μB ∫|m|=0.000 μB
SCF converged after 22 iterations
Magnetization: 0.0000 μB (204.0000 up, 204.0000 down)
Absolute magnetization: 0.0000 μB (∫|ρ↑−ρ↓|, with the PAW one-centre terms)
E sigma→0 (E₀):  -147860.779516 eV

Our DFT code, spin-polarised r²SCAN, polymorph S6, seeded moments: opposed 2 (some lines and columns)
Crystal: 36 atoms, lattice volume = 1144.154 Å³
Starting moments: Σ|m| = 36 μB on 36 of 36 sites
SCF iter   1: F=-147852.400272 eV  dr2=1.96e1  M=0.000 μB ∫|m|=3.660 μB
SCF iter   2: F=-147857.434100 eV  dr2=8.55e0  M=0.000 μB ∫|m|=2.741 μB
SCF iter  11: F=-147860.779236 eV  dr2=8.64e-5  M=0.000 μB ∫|m|=0.078 μB
SCF iter  21: F=-147860.779516 eV  dr2=3.53e-10  M=0.000 μB ∫|m|=0.000 μB
SCF converged after 21 iterations
Magnetization: 0.0000 μB (204.0000 up, 204.0000 down)
Absolute magnetization: 0.0001 μB (∫|ρ↑−ρ↓|, with the PAW one-centre terms)
E sigma→0 (E₀):  -147860.779516 eV

Our DFT code, spin-polarised r²SCAN, polymorph S7, seeded moments: parallel (some lines and columns)
Crystal: 36 atoms, lattice volume = 1166.768 Å³
Starting moments: Σ|m| = 36 μB on 36 of 36 sites
SCF iter   1: F=-147853.312165 eV  dr2=1.90e1  M=0.001 μB ∫|m|=3.432 μB
SCF iter   2: F=-147857.801556 eV  dr2=8.61e0  M=0.000 μB ∫|m|=2.520 μB
SCF iter  11: F=-147861.007038 eV  dr2=6.36e-5  M=0.000 μB ∫|m|=0.047 μB
SCF iter  21: F=-147861.007151 eV  dr2=2.18e-10  M=0.000 μB ∫|m|=0.000 μB
SCF converged after 21 iterations
Magnetization: 0.0000 μB (204.0000 up, 204.0000 down)
Absolute magnetization: 0.0000 μB (∫|ρ↑−ρ↓|, with the PAW one-centre terms)
E sigma→0 (E₀):  -147861.007151 eV

Our DFT code, spin-polarised r²SCAN, polymorph S7, seeded moments: opposed 1 (some lines and columns)
Crystal: 36 atoms, lattice volume = 1166.768 Å³
Starting moments: Σ|m| = 36 μB on 36 of 36 sites
SCF iter   1: F=-147852.764078 eV  dr2=1.94e1  M=0.000 μB ∫|m|=3.768 μB
SCF iter   2: F=-147857.704991 eV  dr2=8.49e0  M=0.000 μB ∫|m|=2.859 μB
SCF iter  11: F=-147861.007066 eV  dr2=7.72e-5  M=0.000 μB ∫|m|=0.032 μB
SCF iter  21: F=-147861.007151 eV  dr2=3.33e-10  M=0.000 μB ∫|m|=0.000 μB
SCF converged after 21 iterations
Magnetization: 0.0000 μB (204.0000 up, 204.0000 down)
Absolute magnetization: 0.0001 μB (∫|ρ↑−ρ↓|, with the PAW one-centre terms)
E sigma→0 (E₀):  -147861.007151 eV

Our DFT code, spin-polarised r²SCAN, polymorph S7, seeded moments: opposed 2 (some lines and columns)
Crystal: 36 atoms, lattice volume = 1166.768 Å³
Starting moments: Σ|m| = 36 μB on 36 of 36 sites
SCF iter   1: F=-147852.858089 eV  dr2=1.93e1  M=0.000 μB ∫|m|=3.669 μB
SCF iter   2: F=-147857.739740 eV  dr2=8.48e0  M=0.000 μB ∫|m|=2.763 μB
SCF iter  11: F=-147861.007053 eV  dr2=8.58e-5  M=0.000 μB ∫|m|=0.034 μB
SCF iter  21: F=-147861.007151 eV  dr2=3.30e-10  M=0.000 μB ∫|m|=0.000 μB
SCF converged after 21 iterations
Magnetization: 0.0000 μB (204.0000 up, 204.0000 down)
Absolute magnetization: 0.0001 μB (∫|ρ↑−ρ↓|, with the PAW one-centre terms)
E sigma→0 (E₀):  -147861.007151 eV

Our DFT code, spin-polarised r²SCAN, polymorph S8, seeded moments: parallel (some lines and columns)
Crystal: 36 atoms, lattice volume = 1177.293 Å³
Starting moments: Σ|m| = 36 μB on 36 of 36 sites
SCF iter   1: F=-147853.574726 eV  dr2=1.88e1  M=0.000 μB ∫|m|=3.459 μB
SCF iter   2: F=-147857.872261 eV  dr2=8.57e0  M=0.000 μB ∫|m|=2.540 μB
SCF iter  11: F=-147861.051086 eV  dr2=6.25e-5  M=0.000 μB ∫|m|=0.040 μB
SCF iter  20: F=-147861.051185 eV  dr2=9.98e-10  M=0.000 μB ∫|m|=0.000 μB
SCF converged after 20 iterations
Magnetization: 0.0000 μB (204.0000 up, 204.0000 down)
Absolute magnetization: 0.0001 μB (∫|ρ↑−ρ↓|, with the PAW one-centre terms)
E sigma→0 (E₀):  -147861.051185 eV

Our DFT code, spin-polarised r²SCAN, polymorph S8, seeded moments: opposed 1 (some lines and columns)
Crystal: 36 atoms, lattice volume = 1177.293 Å³
Starting moments: Σ|m| = 36 μB on 36 of 36 sites
SCF iter   1: F=-147853.054120 eV  dr2=1.91e1  M=0.000 μB ∫|m|=3.767 μB
SCF iter   2: F=-147857.765804 eV  dr2=8.46e0  M=0.000 μB ∫|m|=2.862 μB
SCF iter  11: F=-147861.051084 eV  dr2=8.27e-5  M=0.000 μB ∫|m|=0.034 μB
SCF iter  20: F=-147861.051185 eV  dr2=1.39e-9  M=0.000 μB ∫|m|=0.000 μB
SCF converged after 20 iterations
Magnetization: 0.0000 μB (204.0000 up, 204.0000 down)
Absolute magnetization: 0.0001 μB (∫|ρ↑−ρ↓|, with the PAW one-centre terms)
E sigma→0 (E₀):  -147861.051185 eV

Our DFT code, spin-polarised r²SCAN, polymorph S8, seeded moments: opposed 2 (some lines and columns)
Crystal: 36 atoms, lattice volume = 1177.293 Å³
Starting moments: Σ|m| = 36 μB on 36 of 36 sites
SCF iter   1: F=-147853.086276 eV  dr2=1.91e1  M=0.000 μB ∫|m|=3.593 μB
SCF iter   2: F=-147857.790293 eV  dr2=8.46e0  M=0.000 μB ∫|m|=2.707 μB
SCF iter  11: F=-147861.051060 eV  dr2=1.07e-4  M=0.000 μB ∫|m|=0.034 μB
SCF iter  20: F=-147861.051185 eV  dr2=1.38e-9  M=0.000 μB ∫|m|=0.000 μB
SCF converged after 20 iterations
Magnetization: 0.0000 μB (204.0000 up, 204.0000 down)
Absolute magnetization: 0.0001 μB (∫|ρ↑−ρ↓|, with the PAW one-centre terms)
E sigma→0 (E₀):  -147861.051185 eV

Our DFT code, spin-polarised r²SCAN, polymorph S9, seeded moments: parallel (some lines and columns)
Crystal: 36 atoms, lattice volume = 1172.358 Å³
Starting moments: Σ|m| = 36 μB on 36 of 36 sites
SCF iter   1: F=-147853.572684 eV  dr2=1.88e1  M=0.002 μB ∫|m|=3.470 μB
SCF iter   2: F=-147857.985039 eV  dr2=8.46e0  M=0.000 μB ∫|m|=2.535 μB
SCF iter  11: F=-147861.096043 eV  dr2=8.67e-5  M=0.000 μB ∫|m|=0.043 μB
SCF iter  20: F=-147861.096168 eV  dr2=1.18e-9  M=0.000 μB ∫|m|=0.000 μB
SCF converged after 20 iterations
Magnetization: 0.0000 μB (204.0000 up, 204.0000 down)
Absolute magnetization: 0.0001 μB (∫|ρ↑−ρ↓|, with the PAW one-centre terms)
E sigma→0 (E₀):  -147861.096168 eV

Our DFT code, spin-polarised r²SCAN, polymorph S9, seeded moments: opposed 1 (some lines and columns)
Crystal: 36 atoms, lattice volume = 1172.358 Å³
Starting moments: Σ|m| = 36 μB on 36 of 36 sites
SCF iter   1: F=-147853.039600 eV  dr2=1.91e1  M=0.000 μB ∫|m|=3.748 μB
SCF iter   2: F=-147857.844445 eV  dr2=8.40e0  M=0.000 μB ∫|m|=2.834 μB
SCF iter  11: F=-147861.096040 eV  dr2=1.05e-4  M=0.000 μB ∫|m|=0.037 μB
SCF iter  21: F=-147861.096168 eV  dr2=3.55e-10  M=0.000 μB ∫|m|=0.000 μB
SCF converged after 21 iterations
Magnetization: 0.0000 μB (204.0000 up, 204.0000 down)
Absolute magnetization: 0.0000 μB (∫|ρ↑−ρ↓|, with the PAW one-centre terms)
E sigma→0 (E₀):  -147861.096168 eV

Our DFT code, spin-polarised r²SCAN, polymorph S9, seeded moments: opposed 2 (some lines and columns)
Crystal: 36 atoms, lattice volume = 1172.358 Å³
Starting moments: Σ|m| = 36 μB on 36 of 36 sites
SCF iter   1: F=-147853.097606 eV  dr2=1.91e1  M=0.000 μB ∫|m|=3.715 μB
SCF iter   2: F=-147857.867381 eV  dr2=8.39e0  M=0.000 μB ∫|m|=2.788 μB
SCF iter  11: F=-147861.096036 eV  dr2=1.05e-4  M=0.000 μB ∫|m|=0.037 μB
SCF iter  21: F=-147861.096168 eV  dr2=3.43e-10  M=0.000 μB ∫|m|=0.000 μB
SCF converged after 21 iterations
Magnetization: 0.0000 μB (204.0000 up, 204.0000 down)
Absolute magnetization: 0.0000 μB (∫|ρ↑−ρ↓|, with the PAW one-centre terms)
E sigma→0 (E₀):  -147861.096168 eV
